# A comparison of methods: K3RbV8Ag3AuO24 (part 1 of 2)

The nominal charges in K3RbV8Ag3AuO24 are K +1, Rb +1, V +5, Ag +1, Au +1 and O -2.

VASP's OUTCAR for polymorph F1, relaxed in r2SCAN+D3(BJ)
  FREE ENERGIE OF THE ION-ELECTRON SYSTEM (eV)
  ---------------------------------------------------
  free  energy   TOTEN  =      -513.65709543 eV
  energy  without entropy=     -513.65709543  energy(sigma->0) =     -513.65709543
 Edisp (eV)   -3.58388
  in kB      -8.05596    -8.09853    -8.46039    -0.00000    -0.00000    -0.16483
  external pressure =       -8.20 kB  Pullay stress =        0.00 kB
 VOLUME and BASIS-vectors are now :
 -----------------------------------------------------------------------------
  energy-cutoff  :      600.00
  volume of cell :      598.27
      direct lattice vectors                 reciprocal lattice vectors
     5.356618168 -4.940245975 -0.000986841     0.093345945 -0.101209535  0.018830375
     5.356618168  4.940245975 -0.000986841     0.093345945  0.101209535  0.018830375
    -2.280369651  0.000000000 11.304249677     0.000016298  0.000000000  0.088465594
  length of vectors
     7.286932788  7.286932788 11.531961954     0.138965530  0.138965530  0.088465596

VASP's OUTCAR for polymorph F1, relaxed in r2SCAN+D4
  FREE ENERGIE OF THE ION-ELECTRON SYSTEM (eV)
  ---------------------------------------------------
  free  energy   TOTEN  =      -512.72600207 eV
  energy  without entropy=     -512.72600207  energy(sigma->0) =     -512.72600207
  Edisp (eV):   -2.64342
  in kB      -5.78339    -5.95427    -5.67250     0.00000     0.00000    -0.08407
  external pressure =       -5.80 kB  Pullay stress =        0.00 kB
 VOLUME and BASIS-vectors are now :
 -----------------------------------------------------------------------------
  energy-cutoff  :      600.00
  volume of cell :      600.17
      direct lattice vectors                 reciprocal lattice vectors
     5.365299346 -4.949926424 -0.000732878     0.093194018 -0.101011602  0.018833416
     5.365299346  4.949926424 -0.000732878     0.093194018  0.101011602  0.018833416
    -2.283526176  0.000000000 11.299648413     0.000012089  0.000000000  0.088500772
  length of vectors
     7.299877342  7.299877342 11.528076425     0.138719740  0.138719740  0.088500773

VASP's OUTCAR for polymorph F2, relaxed in r2SCAN+D3(BJ)
  FREE ENERGIE OF THE ION-ELECTRON SYSTEM (eV)
  ---------------------------------------------------
  free  energy   TOTEN  =      -513.11321931 eV
  energy  without entropy=     -513.11321931  energy(sigma->0) =     -513.11321931
 Edisp (eV)   -3.47573
  in kB      -5.87488    -5.87681    -5.64485     0.00262     0.08085     0.04265
  external pressure =       -5.80 kB  Pullay stress =        0.00 kB
 VOLUME and BASIS-vectors are now :
 -----------------------------------------------------------------------------
  energy-cutoff  :      600.00
  volume of cell :      615.97
      direct lattice vectors                 reciprocal lattice vectors
     6.932237692 -0.006296503 -0.005147573     0.144336680  0.073482732  0.022047776
    -3.149272302  6.185012110  0.002899285     0.000157326  0.161754709  0.014013518
    -1.562451086 -1.243759282 14.373959291     0.000051658 -0.000006311  0.069575323
  length of vectors
     6.932242462  6.940626718 14.512025918     0.163459150  0.162360677  0.069575343

VASP's OUTCAR for polymorph F2, relaxed in r2SCAN+D4
  FREE ENERGIE OF THE ION-ELECTRON SYSTEM (eV)
  ---------------------------------------------------
  free  energy   TOTEN  =      -512.20426909 eV
  energy  without entropy=     -512.20426909  energy(sigma->0) =     -512.20426909
  Edisp (eV):   -2.54959
  in kB      -5.15207    -5.14677    -4.86886    -0.02509     0.09049     0.00554
  external pressure =       -5.06 kB  Pullay stress =        0.00 kB
 VOLUME and BASIS-vectors are now :
 -----------------------------------------------------------------------------
  energy-cutoff  :      600.00
  volume of cell :      619.21
      direct lattice vectors                 reciprocal lattice vectors
     6.946950161 -0.016206026 -0.004283087     0.144133415  0.073643194  0.021990894
    -3.164790605  6.193719426  0.001218652     0.000385737  0.161648217  0.014012823
    -1.562172223 -1.245379430 14.409370083     0.000042810  0.000008219  0.069404638
  length of vectors
     6.946970384  6.955433947 14.547209292     0.163344301  0.162254904  0.069404652

VASP's OUTCAR for polymorph F2, relaxed in r2SCAN+rVV10
  FREE ENERGIE OF THE ION-ELECTRON SYSTEM (eV)
  ---------------------------------------------------
  free  energy   TOTEN  =      -498.58063677 eV
  energy  without entropy=     -498.58063677  energy(sigma->0) =     -498.58063677
  in kB      -5.86679    -5.92114    -5.68763    -0.02564     0.05694    -0.02638
  external pressure =       -5.83 kB  Pullay stress =        0.00 kB
 VOLUME and BASIS-vectors are now :
 -----------------------------------------------------------------------------
  energy-cutoff  :      600.00
  volume of cell :      613.07
      direct lattice vectors                 reciprocal lattice vectors
     6.920569696  0.018142846 -0.042681030     0.144435515  0.073692957  0.021392397
    -3.154409989  6.169990041  0.043193908    -0.000333600  0.161801448  0.014686499
    -1.458501905 -1.304842655 14.342347510     0.000430827 -0.000267986  0.069743024
  length of vectors
     6.920725089  6.929714655 14.475246950     0.163553981  0.162466960  0.069744869

VASP's OUTCAR for polymorph S159, relaxed in r2SCAN+D3(BJ)
  FREE ENERGIE OF THE ION-ELECTRON SYSTEM (eV)
  ---------------------------------------------------
  free  energy   TOTEN  =      -513.17480779 eV
  energy  without entropy=     -513.17480779  energy(sigma->0) =     -513.17480779
 Edisp (eV)   -3.52005
  in kB      -7.41399    -7.70247    -7.46211    -0.00000    -0.00000    -0.05553
  external pressure =       -7.53 kB  Pullay stress =        0.00 kB
 VOLUME and BASIS-vectors are now :
 -----------------------------------------------------------------------------
  energy-cutoff  :      600.00
  volume of cell :      609.67
      direct lattice vectors                 reciprocal lattice vectors
     7.506344141 -5.472825269 -0.019054453     0.066414146 -0.091360490 -0.077282049
     7.506344141  5.472825269 -0.019054453     0.066756239  0.091360490  0.057482721
     1.102814718 -5.472825269  7.417537537     0.000342093 -0.000000000  0.134764769
  length of vectors
     9.289638414  9.289638414  9.283742771     0.136857930  0.126914923  0.134765203

VASP's OUTCAR for polymorph S159, relaxed in r2SCAN+D4
  FREE ENERGIE OF THE ION-ELECTRON SYSTEM (eV)
  ---------------------------------------------------
  free  energy   TOTEN  =      -512.26936970 eV
  energy  without entropy=     -512.26936970  energy(sigma->0) =     -512.26936970
  Edisp (eV):   -2.59635
  in kB      -6.81529    -6.67856    -6.75751    -0.00000    -0.00000    -0.01033
  external pressure =       -6.75 kB  Pullay stress =        0.00 kB
 VOLUME and BASIS-vectors are now :
 -----------------------------------------------------------------------------
  energy-cutoff  :      600.00
  volume of cell :      613.38
      direct lattice vectors                 reciprocal lattice vectors
     7.516338570 -5.485003665 -0.021244509     0.066303919 -0.091157642 -0.077069211
     7.516338570  5.485003665 -0.021244509     0.066683869  0.091157642  0.057357794
     1.102142312 -5.485003665  7.435866324     0.000379950  0.000000000  0.134427005
  length of vectors
     9.304894520  9.304894520  9.305487138     0.136548851  0.126674270  0.134427542

VASP's OUTCAR for polymorph F3, relaxed in r2SCAN+D3(BJ)
  FREE ENERGIE OF THE ION-ELECTRON SYSTEM (eV)
  ---------------------------------------------------
  free  energy   TOTEN  =      -513.12478987 eV
  energy  without entropy=     -513.12478987  energy(sigma->0) =     -513.12478987
 Edisp (eV)   -3.49073
  in kB      -6.30260    -6.53057    -6.20385    -0.22590    -0.00960     0.12130
  external pressure =       -6.35 kB  Pullay stress =        0.00 kB
 VOLUME and BASIS-vectors are now :
 -----------------------------------------------------------------------------
  energy-cutoff  :      600.00
  volume of cell :      613.19
      direct lattice vectors                 reciprocal lattice vectors
     6.912615857 -0.002751684 -0.002148062     0.144697670  0.074045822  0.016601091
    -3.167537896  6.188785393  0.004918415     0.000069276  0.161605402  0.015916659
    -0.922401599 -1.411537910 14.335674902     0.000021658 -0.000044350  0.069753073
  length of vectors
     6.912616738  6.952293518 14.434501684     0.163388481  0.162387348  0.069753090

VASP's OUTCAR for polymorph F3, relaxed in r2SCAN+D4
  FREE ENERGIE OF THE ION-ELECTRON SYSTEM (eV)
  ---------------------------------------------------
  free  energy   TOTEN  =      -512.20706962 eV
  energy  without entropy=     -512.20706962  energy(sigma->0) =     -512.20706962
  Edisp (eV):   -2.55773
  in kB      -6.21579    -6.33928    -6.00033     0.04744    -0.03838    -0.04739
  external pressure =       -6.19 kB  Pullay stress =        0.00 kB
 VOLUME and BASIS-vectors are now :
 -----------------------------------------------------------------------------
  energy-cutoff  :      600.00
  volume of cell :      616.58
      direct lattice vectors                 reciprocal lattice vectors
     6.926155173 -0.009548275 -0.006355803     0.144497695  0.074155174  0.016584132
    -3.179825153  6.193691130  0.011044497     0.000237166  0.161548277  0.015755909
    -0.931507946 -1.401347181 14.382295996     0.000063674 -0.000091286  0.069525157
  length of vectors
     6.926164671  6.962271166 14.480397753     0.163259325  0.162314974  0.069525246

VASP's OUTCAR for polymorph F3, relaxed in r2SCAN+rVV10
  FREE ENERGIE OF THE ION-ELECTRON SYSTEM (eV)
  ---------------------------------------------------
  free  energy   TOTEN  =      -498.58690576 eV
  energy  without entropy=     -498.58690576  energy(sigma->0) =     -498.58690576
  in kB      -7.20737    -7.28313    -7.06318    -0.02026    -0.03131     0.01203
  external pressure =       -7.18 kB  Pullay stress =        0.00 kB
 VOLUME and BASIS-vectors are now :
 -----------------------------------------------------------------------------
  energy-cutoff  :      600.00
  volume of cell :      610.50
      direct lattice vectors                 reciprocal lattice vectors
     6.906417750  0.009981518  0.009051266     0.144663637  0.074249110  0.016723817
    -3.171163320  6.181825798 -0.014532694    -0.000254364  0.161671169  0.015800872
    -0.934409931 -1.398091054 14.289929004    -0.000091889  0.000117388  0.069984830
  length of vectors
     6.906430894  6.947766418 14.388531943     0.163463097  0.162441679  0.069984989

VASP's OUTCAR for polymorph F2-5, relaxed in r2SCAN+D3(BJ)
  FREE ENERGIE OF THE ION-ELECTRON SYSTEM (eV)
  ---------------------------------------------------
  free  energy   TOTEN  =      -513.11904113 eV
  energy  without entropy=     -513.11904113  energy(sigma->0) =     -513.11904113
 Edisp (eV)   -3.41243
  in kB      -6.41947    -6.25623    -6.12046     0.05572    -0.11095     0.00938
  external pressure =       -6.27 kB  Pullay stress =        0.00 kB
 VOLUME and BASIS-vectors are now :
 -----------------------------------------------------------------------------
  energy-cutoff  :      600.00
  volume of cell :      626.54
      direct lattice vectors                 reciprocal lattice vectors
     6.925994008 -0.000947223 -0.006355599     0.144417354  0.072349273  0.025992350
    -3.110122747  6.207879784  0.000773512     0.000045336  0.161105143  0.025394562
    -1.472507692 -2.297042564 14.575251267     0.000062971  0.000022998  0.068619438
  length of vectors
     6.925996989  6.943387898 14.828440004     0.163604376  0.163094307  0.068619471

VASP's OUTCAR for polymorph F2-5, relaxed in r2SCAN+D4
  FREE ENERGIE OF THE ION-ELECTRON SYSTEM (eV)
  ---------------------------------------------------
  free  energy   TOTEN  =      -512.23786698 eV
  energy  without entropy=     -512.23786698  energy(sigma->0) =     -512.23786698
  Edisp (eV):   -2.50419
  in kB      -6.18486    -6.25582    -6.02894    -0.09914    -0.00365    -0.02963
  external pressure =       -6.16 kB  Pullay stress =        0.00 kB
 VOLUME and BASIS-vectors are now :
 -----------------------------------------------------------------------------
  energy-cutoff  :      600.00
  volume of cell :      631.80
      direct lattice vectors                 reciprocal lattice vectors
     6.944650034 -0.013242084 -0.016744864     0.144197095  0.072533707  0.026149293
    -3.129517194  6.221284235  0.000553728     0.000368112  0.160921428  0.025409226
    -1.494188449 -2.308807597 14.643761681     0.000164873  0.000076856  0.068317405
  length of vectors
     6.944682846  6.964068904 14.899763348     0.163516747  0.162915531  0.068317647

VASP's OUTCAR for polymorph F2-5, relaxed in r2SCAN+rVV10
  FREE ENERGIE OF THE ION-ELECTRON SYSTEM (eV)
  ---------------------------------------------------
  free  energy   TOTEN  =      -498.54372678 eV
  energy  without entropy=     -498.54372678  energy(sigma->0) =     -498.54372678
  in kB      -6.98400    -6.98923    -6.96827    -0.02841     0.01778     0.03141
  external pressure =       -6.98 kB  Pullay stress =        0.00 kB
 VOLUME and BASIS-vectors are now :
 -----------------------------------------------------------------------------
  energy-cutoff  :      600.00
  volume of cell :      624.74
      direct lattice vectors                 reciprocal lattice vectors
     6.923655732  0.034281047  0.009947268     0.144033261  0.072927562  0.026465027
    -3.138992816  6.189843053  0.026797855    -0.000834902  0.161018124  0.026208610
    -1.468145000 -2.372132896 14.526929708    -0.000097086 -0.000346967  0.068771202
  length of vectors
     6.923747745  6.940327877 14.792367997     0.163598311  0.163139279  0.068772145

VASP's OUTCAR for polymorph S34, relaxed in r2SCAN+D3(BJ)
  FREE ENERGIE OF THE ION-ELECTRON SYSTEM (eV)
  ---------------------------------------------------
  free  energy   TOTEN  =      -513.20802644 eV
  energy  without entropy=     -513.20802644  energy(sigma->0) =     -513.20802644
 Edisp (eV)   -3.51654
  in kB      -7.23660    -7.03051    -7.18793     0.01960     0.05564    -0.01953
  external pressure =       -7.15 kB  Pullay stress =        0.00 kB
 VOLUME and BASIS-vectors are now :
 -----------------------------------------------------------------------------
  energy-cutoff  :      600.00
  volume of cell :      609.05
      direct lattice vectors                 reciprocal lattice vectors
     7.163048325  0.001241358 -0.017092381     0.139599933 -0.032225669 -0.004618165
     1.870158202  8.101227218  0.001406422    -0.000115668  0.123471649 -0.039506547
     1.122685546  3.359306631 10.495710297     0.000227356 -0.000069025  0.095274793
  length of vectors
     7.163068826  8.314287469 11.077242370     0.143345605  0.129638068  0.095275089

VASP's OUTCAR for polymorph S34, relaxed in r2SCAN+D4
  FREE ENERGIE OF THE ION-ELECTRON SYSTEM (eV)
  ---------------------------------------------------
  free  energy   TOTEN  =      -512.29456342 eV
  energy  without entropy=     -512.29456342  energy(sigma->0) =     -512.29456342
  Edisp (eV):   -2.57641
  in kB      -6.36261    -6.38427    -6.41490    -0.00836     0.05463     0.09070
  external pressure =       -6.39 kB  Pullay stress =        0.00 kB
 VOLUME and BASIS-vectors are now :
 -----------------------------------------------------------------------------
  energy-cutoff  :      600.00
  volume of cell :      614.77
      direct lattice vectors                 reciprocal lattice vectors
     7.173607682  0.003632040 -0.023290802     0.139401745 -0.032253050 -0.004453111
     1.875614324  8.106240707  0.002901295    -0.000189971  0.123419754 -0.039265010
     1.116433375  3.365531545 10.573306450     0.000307125 -0.000104913  0.094578759
  length of vectors
     7.173646411  8.320401186 11.152041756     0.143153540  0.129515299  0.094579316

VASP's OUTCAR for polymorph S34, relaxed in r2SCAN+rVV10
  FREE ENERGIE OF THE ION-ELECTRON SYSTEM (eV)
  ---------------------------------------------------
  free  energy   TOTEN  =      -498.68493277 eV
  energy  without entropy=     -498.68493277  energy(sigma->0) =     -498.68493277
  in kB      -7.05238    -6.45600    -6.60125     0.03290     0.09399    -0.04571
  external pressure =       -6.70 kB  Pullay stress =        0.00 kB
 VOLUME and BASIS-vectors are now :
 -----------------------------------------------------------------------------
  energy-cutoff  :      600.00
  volume of cell :      605.49
      direct lattice vectors                 reciprocal lattice vectors
     7.156803723  0.011317998  0.035435382     0.139799846 -0.032016007 -0.004450316
     1.854148770  8.089665599  0.047395409    -0.000002940  0.123843444 -0.038961544
     1.089002461  3.298023521 10.483039140    -0.000472546 -0.000451693  0.095583378
  length of vectors
     7.156900397  8.299566464 11.043414106     0.143488072  0.129827580  0.095585614

VASP's OUTCAR for polymorph S36, relaxed in r2SCAN+D3(BJ)
  FREE ENERGIE OF THE ION-ELECTRON SYSTEM (eV)
  ---------------------------------------------------
  free  energy   TOTEN  =      -513.16949841 eV
  energy  without entropy=     -513.16949841  energy(sigma->0) =     -513.16949841
 Edisp (eV)   -3.42201
  in kB      -6.03123    -5.95209    -5.98644     0.01336     0.03845    -0.01519
  external pressure =       -5.99 kB  Pullay stress =        0.00 kB
 VOLUME and BASIS-vectors are now :
 -----------------------------------------------------------------------------
  energy-cutoff  :      600.00
  volume of cell :      623.44
      direct lattice vectors                 reciprocal lattice vectors
     7.192604387  0.001970600 -0.001691871     0.139036800 -0.030307545 -0.013610136
     1.784581927  8.180617384  0.013823089    -0.000042866  0.122316707 -0.039765298
     1.789230643  3.447259770 10.601725256     0.000022244 -0.000164320  0.094373947
  length of vectors
     7.192604856  8.373017647 11.290771657     0.142951092  0.128618263  0.094374092

VASP's OUTCAR for polymorph S36, relaxed in r2SCAN+D4
  FREE ENERGIE OF THE ION-ELECTRON SYSTEM (eV)
  ---------------------------------------------------
  free  energy   TOTEN  =      -512.28738477 eV
  energy  without entropy=     -512.28738477  energy(sigma->0) =     -512.28738477
  Edisp (eV):   -2.49493
  in kB      -7.15357    -6.65760    -6.79891     0.00858    -0.02096     0.02510
  external pressure =       -6.87 kB  Pullay stress =        0.00 kB
 VOLUME and BASIS-vectors are now :
 -----------------------------------------------------------------------------
  energy-cutoff  :      600.00
  volume of cell :      632.54
      direct lattice vectors                 reciprocal lattice vectors
     7.199038257  0.002331679 -0.004881015     0.138908189 -0.030144257 -0.013300750
     1.786586559  8.212799116  0.045318898    -0.000066536  0.121995568 -0.039855873
     1.786325373  3.502486820 10.717843564     0.000063542 -0.000529569  0.093464818
  length of vectors
     7.199040289  8.404999384 11.416240315     0.142762289  0.128341006  0.093466340

VASP's OUTCAR for polymorph S36, relaxed in r2SCAN+rVV10
  FREE ENERGIE OF THE ION-ELECTRON SYSTEM (eV)
  ---------------------------------------------------
  free  energy   TOTEN  =      -498.62392959 eV
  energy  without entropy=     -498.62392959  energy(sigma->0) =     -498.62392959
  in kB      -6.17423    -6.03610    -5.96830    -0.02700    -0.04677    -0.01444
  external pressure =       -6.06 kB  Pullay stress =        0.00 kB
 VOLUME and BASIS-vectors are now :
 -----------------------------------------------------------------------------
  energy-cutoff  :      600.00
  volume of cell :      619.88
      direct lattice vectors                 reciprocal lattice vectors
     7.190714866  0.003486578  0.003849639     0.139090226 -0.030262330 -0.013674363
     1.777912683  8.171874685 -0.000708815    -0.000038056  0.122375773 -0.039750301
     1.782993863  3.427570582 10.550454735    -0.000050754  0.000019264  0.094784963
  length of vectors
     7.190716742  8.363044295 11.235630927     0.142999607  0.128669801  0.094784979

VASP's OUTCAR for polymorph S43, relaxed in r2SCAN+D3(BJ)
  FREE ENERGIE OF THE ION-ELECTRON SYSTEM (eV)
  ---------------------------------------------------
  free  energy   TOTEN  =      -513.16657919 eV
  energy  without entropy=     -513.16657919  energy(sigma->0) =     -513.16657919
 Edisp (eV)   -3.50763
  in kB      -7.37904    -7.51996    -7.01714    -0.02992     0.15827     0.11345
  external pressure =       -7.31 kB  Pullay stress =        0.00 kB
 VOLUME and BASIS-vectors are now :
 -----------------------------------------------------------------------------
  energy-cutoff  :      600.00
  volume of cell :      610.47
      direct lattice vectors                 reciprocal lattice vectors
     7.167906481 -0.001138883  0.008837928     0.139533057 -0.030199230 -0.021984485
     1.756231662  8.112231950  0.003148171     0.000068765  0.123271229 -0.039885943
     2.389723178  3.396577187 10.501558818    -0.000117449 -0.000011539  0.095254417
  length of vectors
     7.167912020  8.300160647 11.292929251     0.144446478  0.129563455  0.095254490

VASP's OUTCAR for polymorph S43, relaxed in r2SCAN+D4
  FREE ENERGIE OF THE ION-ELECTRON SYSTEM (eV)
  ---------------------------------------------------
  free  energy   TOTEN  =      -512.26051927 eV
  energy  without entropy=     -512.26051927  energy(sigma->0) =     -512.26051927
  Edisp (eV):   -2.57359
  in kB      -6.10010    -5.95408    -6.06831    -0.03262    -0.01377    -0.03350
  external pressure =       -6.04 kB  Pullay stress =        0.00 kB
 VOLUME and BASIS-vectors are now :
 -----------------------------------------------------------------------------
  energy-cutoff  :      600.00
  volume of cell :      615.72
      direct lattice vectors                 reciprocal lattice vectors
     7.176696853 -0.006264117  0.023669917     0.139386405 -0.030102587 -0.022076119
     1.752588410  8.106229484  0.012163289     0.000238462  0.123369858 -0.039652282
     2.411874634  3.399834179 10.592384113    -0.000311749 -0.000074398  0.094502317
  length of vectors
     7.176738621  8.293531849 11.383084507     0.144298616  0.129585810  0.094502861

VASP's OUTCAR for polymorph S43, relaxed in r2SCAN+rVV10
  FREE ENERGIE OF THE ION-ELECTRON SYSTEM (eV)
  ---------------------------------------------------
  free  energy   TOTEN  =      -498.64206328 eV
  energy  without entropy=     -498.64206328  energy(sigma->0) =     -498.64206328
  in kB      -7.04591    -6.77783    -6.64381    -0.09218    -0.00438    -0.08564
  external pressure =       -6.82 kB  Pullay stress =        0.00 kB
 VOLUME and BASIS-vectors are now :
 -----------------------------------------------------------------------------
  energy-cutoff  :      600.00
  volume of cell :      607.12
      direct lattice vectors                 reciprocal lattice vectors
     7.161691269 -0.030553834 -0.082767198     0.139225005 -0.030545485 -0.023925126
     1.791866257  8.094856525  0.092424577     0.000086306  0.123953312 -0.038289917
     2.510560359  3.235261421 10.478947840     0.001098897 -0.001334533  0.095578175
  length of vectors
     7.162234691  8.291322521 11.250696761     0.144530413  0.129732605  0.095593808

VASP's OUTCAR for polymorph S46, relaxed in r2SCAN+D3(BJ)
  FREE ENERGIE OF THE ION-ELECTRON SYSTEM (eV)
  ---------------------------------------------------
  free  energy   TOTEN  =      -513.05681216 eV
  energy  without entropy=     -513.05681216  energy(sigma->0) =     -513.05681216
 Edisp (eV)   -3.44968
  in kB      -7.61239    -7.35607    -6.78810     0.07789    -0.11610    -0.02143
  external pressure =       -7.25 kB  Pullay stress =        0.00 kB
 VOLUME and BASIS-vectors are now :
 -----------------------------------------------------------------------------
  energy-cutoff  :      600.00
  volume of cell :      620.10
      direct lattice vectors                 reciprocal lattice vectors
     7.254658995 -0.000452466  0.000718853     0.137842601 -0.000015193 -0.001491152
     0.000757719  7.671954052 -0.008123369     0.000008589  0.130339978 -0.004637391
     0.120564674  0.396379844 11.140999798    -0.000008888  0.000095037  0.089755266
  length of vectors
     7.254659045  7.671958390 11.148700791     0.137850667  0.130422449  0.089755317

VASP's OUTCAR for polymorph S46, relaxed in r2SCAN+D4
  FREE ENERGIE OF THE ION-ELECTRON SYSTEM (eV)
  ---------------------------------------------------
  free  energy   TOTEN  =      -512.14874687 eV
  energy  without entropy=     -512.14874687  energy(sigma->0) =     -512.14874687
  Edisp (eV):   -2.52341
  in kB      -7.61651    -7.63920    -7.17919    -0.00596     0.01327    -0.04368
  external pressure =       -7.48 kB  Pullay stress =        0.00 kB
 VOLUME and BASIS-vectors are now :
 -----------------------------------------------------------------------------
  energy-cutoff  :      600.00
  volume of cell :      624.50
      direct lattice vectors                 reciprocal lattice vectors
     7.256672064  0.000588593  0.002385924     0.137804717 -0.000037617 -0.001516912
     0.001855129  7.694246062 -0.022276121    -0.000009100  0.129954569 -0.004380637
     0.123210705  0.377003149 11.183798448    -0.000029417  0.000258854  0.089406657
  length of vectors
     7.256672480  7.694278532 11.190829280     0.137813071  0.130028382  0.089407037

VASP's OUTCAR for polymorph S46, relaxed in r2SCAN+rVV10
  FREE ENERGIE OF THE ION-ELECTRON SYSTEM (eV)
  ---------------------------------------------------
  free  energy   TOTEN  =      -498.49557192 eV
  energy  without entropy=     -498.49557192  energy(sigma->0) =     -498.49557192
  in kB      -7.07742    -7.25406    -6.64448     0.03362     0.09835     0.01021
  external pressure =       -6.99 kB  Pullay stress =        0.00 kB
 VOLUME and BASIS-vectors are now :
 -----------------------------------------------------------------------------
  energy-cutoff  :      600.00
  volume of cell :      616.01
      direct lattice vectors                 reciprocal lattice vectors
     7.252578422 -0.007295053  0.015441954     0.137884366 -0.000159357 -0.001187689
     0.008904422  7.642776692  0.008294979     0.000141505  0.130847376 -0.004645652
     0.096188413  0.394492600 11.114034270    -0.000191684 -0.000097437  0.089981446
  length of vectors
     7.252598530  7.642786381 11.121449293     0.137889573  0.130929897  0.089981703

VASP's OUTCAR for polymorph S751, relaxed in r2SCAN+D3(BJ)
  FREE ENERGIE OF THE ION-ELECTRON SYSTEM (eV)
  ---------------------------------------------------
  free  energy   TOTEN  =      -512.89040982 eV
  energy  without entropy=     -512.89040982  energy(sigma->0) =     -512.89040982
 Edisp (eV)   -3.48325
  in kB      -6.62327    -6.58905    -6.60909     0.00461    -0.02328     0.10240
  external pressure =       -6.61 kB  Pullay stress =        0.00 kB
 VOLUME and BASIS-vectors are now :
 -----------------------------------------------------------------------------
  energy-cutoff  :      600.00
  volume of cell :      615.96
      direct lattice vectors                 reciprocal lattice vectors
     9.184431134 -0.005113990  0.000872463     0.108903097  0.051925801  0.060235302
    -4.021195339  8.433267356  0.000273365     0.000059857  0.118604434  0.065089238
    -2.318679402 -4.363928764  7.954004461    -0.000011947 -0.000009772  0.125713992
  length of vectors
     9.184432599  9.342912305  9.364098216     0.134849787  0.135290888  0.125713993
